# Adsorption by DFT for Au: GeRh8Au3

Its self-consistent runs, the preliminary ones and those for corrections included. Energies and band edges depend on the program, functional, cutoff and k-points. A gap that is reported also takes in k-points off these meshes. This build of our DFT code has its own zero of energy, so its totals and levels can't be compared with an earlier build's, and its gaps can differ too
| Program | Functional | Cutoff (eV) | Cell | Å³/atom | k-points | Energy (eV) | Band edges on its mesh (eV) | Pressure (GPa) | Largest force (eV/Å) |
| --- | --- | --- | --- | --- | --- | --- | --- | --- | --- |
| Our DFT code | r2scan+rvv10 | 500 | Au1 | 17.243 | 29 | −0.74829 |  | 0.798 | 0.0000 |
| Our DFT code | r2scan+rvv10 | 500 | Au1 | 17.228 | 165 | −0.78534 |  | −0.006 | 0.0000 |
| Our DFT code | r2scan+rvv10 | 500 | Au1 | 17.227 | 364 | −0.78447 |  | −0.000 | 0.0000 |
| Our DFT code | r2scan+rvv10 | 500 | Au4 | 38.794 | 21 | −2.03786 |  | −2.020 | 0.0190 |
| Our DFT code | r2scan+rvv10 | 500 | Au12H1 | 35.810 | 4 | −21.91424 |  | −1.760 | 0.2577 |
| Our DFT code | r2scan+rvv10 | 500 | Au12H1 | 35.810 | 4 | −21.86294 |  | −1.760 | 0.1397 |
| Our DFT code | r2scan+rvv10 | 500 | Au12H1 | 35.810 | 4 | −21.90837 |  | −1.923 | 0.1882 |
| Our DFT code | r2scan+rvv10 | 500 | Au12H1 | 35.810 | 5 | −21.92666 |  | −1.827 | 0.1019 |
| Our DFT code | r2scan+rvv10 | 500 | Au12H1 | 35.810 | 5 | −21.90308 |  | −1.903 | 0.1458 |
| Our DFT code | r2scan+rvv10 | 500 | Au12H1 | 35.810 | 5 | −21.81027 |  | −1.741 | 0.0856 |
| Our DFT code | r2scan+rvv10 | 500 | Au12H1 | 35.810 | 10 | −21.92071 |  | −1.853 | 0.1783 |
| Our DFT code | r2scan+rvv10 | 500 | Au12H1 | 35.810 | 10 | −21.90149 |  | −1.934 | 0.1440 |
| Our DFT code | r2scan+rvv10 | 500 | Au12 | 38.794 | 10 | −6.12245 |  | −2.011 | 0.0307 |
| Our DFT code | r2scan+rvv10 | 500 | H2 | 975.000 | 1 | −31.79990 | −10.7817 0.1173 | 0.000 | 0.0065 |
